# A search under pressure: K2AgPb3AuO6

DFT here is VASP in r²SCAN+rVV10.

S984 at 10 GPa, as DFT relaxed it:
C2/c; a 10.829, b 6.009, c 11.971, α 90.0, β 98.8, γ 90.0
K 8f 0.743 0.060 0.244
Ag 4e 0.000 0.722 0.750
Pb 8f 0.840 0.002 0.515
Pb 4b 0.000 0.500 0.500
Au 4e 0.000 0.804 0.250
O 8f 0.615 0.225 0.609
O 8f 0.652 0.083 0.911
O 8f 0.921 0.217 0.891
K has 5 O at 2.51–2.92 Å; Ag has 4 O at 2.24–2.48 Å; Pb has 4 or 6 O at 2.14–2.67 Å; Au has 2 O at 2.00 Å.

VASP's OSZICAR for S984 at 10 GPa, and the stress from its OUTCAR, to which the script adds a correction for the finite basis (the Pulay stress):
       N       E                     dE             d eps       ncg     rms          rms(c)
DAV:   1    -0.597254290896E+03   -0.59725E+03   -0.57032E+00 10056   0.198E+01    0.426E+00
DAV:   2    -0.597142098365E+03    0.11219E+00   -0.76565E-01 11320   0.919E+00    0.409E+00
DAV:   3    -0.597141939605E+03    0.15876E-03   -0.93562E-02 11016   0.186E+00    0.319E+00
DAV:   4    -0.597146858392E+03   -0.49188E-02   -0.33391E-02 10640   0.192E+00    0.917E-01
DAV:   5    -0.597141270930E+03    0.55875E-02   -0.12873E-02 11232   0.117E+00    0.322E-01
DAV:   6    -0.597141286273E+03   -0.15343E-04   -0.44783E-03 11640   0.373E-01    0.126E-01
DAV:   7    -0.597141308987E+03   -0.22714E-04   -0.18837E-04  9760   0.910E-02    0.116E-01
DAV:   8    -0.597141312127E+03   -0.31398E-05   -0.34608E-05  6392   0.669E-02
   1 F= -.59714131E+03 E0= -.59714131E+03  d E =-.266371E-95
  in kB      98.10530    97.91928    98.81477     0.00000     0.00000     0.04694
  external pressure =       98.28 kB  Pullay stress =        0.00 kB

S1239 at 10 GPa, as DFT relaxed it:
P-1; a 5.996, b 6.047, c 6.378, α 73.6, β 70.2, γ 63.1
K 1g 0.000 0.500 0.500
K 1h 0.500 0.500 0.500
Ag 1b 0.000 0.000 0.500
Pb 1a 0.000 0.000 0.000
Pb 2i 0.673 0.679 0.967
Au 1f 0.500 0.000 0.500
O 2i 0.124 0.691 0.823
O 2i 0.721 0.836 0.227
O 2i 0.745 0.229 0.788
K has 6 O at 2.48–3.05 Å; Ag has 4 O at 2.29–2.43 Å; Pb has 4 or 6 O at 2.13–2.58 Å; Au has 2 O at 2.00 Å.

VASP's OSZICAR for S1239 at 10 GPa, and the stress from its OUTCAR, to which the script adds a correction for the finite basis (the Pulay stress):
       N       E                     dE             d eps       ncg     rms          rms(c)
DAV:   1    -0.298618174407E+03   -0.29862E+03   -0.32132E+00 14688   0.288E+01    0.597E+00
DAV:   2    -0.298481933589E+03    0.13624E+00   -0.57791E-01 14592   0.145E+01    0.287E+00
DAV:   3    -0.298481508087E+03    0.42550E-03   -0.20450E-01 15896   0.533E+00    0.100E+00
DAV:   4    -0.298480095421E+03    0.14127E-02   -0.32256E-02 15520   0.325E+00    0.497E-01
DAV:   5    -0.298480093544E+03    0.18763E-05   -0.64028E-03 15504   0.108E+00    0.716E-02
DAV:   6    -0.298480190975E+03   -0.97430E-04   -0.15696E-03 16576   0.403E-01    0.723E-02
DAV:   7    -0.298480180471E+03    0.10503E-04   -0.10785E-04 15544   0.121E-01    0.605E-02
DAV:   8    -0.298480175816E+03    0.46556E-05   -0.31247E-05 12096   0.724E-02    0.240E-02
DAV:   9    -0.298480172658E+03    0.31578E-05   -0.18187E-05 11184   0.623E-02
   1 F= -.29848017E+03 E0= -.29848017E+03  d E =-.277514E-18
  in kB      97.16310    97.44021    97.18476    -0.02544     0.17530    -0.12882
  external pressure =       97.26 kB  Pullay stress =        0.00 kB

S1164 at 10 GPa, as DFT relaxed it:
P1; a 5.985, b 6.036, c 6.061, α 93.2, β 116.3, γ 98.2
K 0.464 0.508 0.826
K 0.918 0.486 0.800
Ag 0.419 0.503 0.291
Pb 0.690 0.001 0.306
Pb 0.352 0.968 0.628
Pb 0.041 0.028 0.987
Au 0.973 0.509 0.338
O 0.871 0.779 0.159
O 0.652 0.166 0.990
O 0.514 0.216 0.455
O 0.726 0.825 0.620
O 0.328 0.775 0.078
O 0.052 0.235 0.522
K has 6 O at 2.53–2.97 Å; Ag has 2 O at 2.07–2.12 Å; Pb has 4 or 6 O at 2.15–2.59 Å; Au has 2 O at 2.02–2.04 Å.

VASP's OSZICAR for S1164 at 10 GPa, and the stress from its OUTCAR, to which the script adds a correction for the finite basis (the Pulay stress):
       N       E                     dE             d eps       ncg     rms          rms(c)
DAV:   1    -0.298738827358E+03   -0.29874E+03   -0.35645E+00 11840   0.334E+01    0.665E+00
DAV:   2    -0.298501536597E+03    0.23729E+00   -0.86905E-01 11152   0.192E+01    0.327E+00
DAV:   3    -0.298508881050E+03   -0.73445E-02   -0.27936E-01 13488   0.544E+00    0.961E-01
DAV:   4    -0.298507361803E+03    0.15192E-02   -0.30105E-02 12816   0.294E+00    0.622E-01
DAV:   5    -0.298507678295E+03   -0.31649E-03   -0.72973E-03 13432   0.739E-01    0.135E-01
DAV:   6    -0.298507614922E+03    0.63373E-04   -0.14546E-03 13056   0.557E-01    0.677E-02
DAV:   7    -0.298507626168E+03   -0.11245E-04   -0.25376E-04 12928   0.153E-01    0.540E-02
DAV:   8    -0.298507621014E+03    0.51535E-05   -0.29610E-05 10416   0.768E-02    0.228E-02
DAV:   9    -0.298507619179E+03    0.18349E-05   -0.20516E-05  8528   0.699E-02
   1 F= -.29850762E+03 E0= -.29850762E+03  d E =-.130981E-46
  in kB      96.79104    96.31374    96.77058    -0.08102     0.08234     0.05473
  external pressure =       96.63 kB  Pullay stress =        0.00 kB

AgAu at 10 GPa, as DFT relaxed it:
P4/mmm; a 2.836, b 2.836, c 4.001, α 90.0, β 90.0, γ 90.0
Ag 1d 0.500 0.500 0.500
Au 1a 0.000 0.000 0.000
Ag has 12 neighbours at 2.83–2.84 Å; Au has 12 neighbours at 2.83–2.84 Å.

VASP's OSZICAR for AgAu at 10 GPa, and the stress from its OUTCAR, to which the script adds a correction for the finite basis (the Pulay stress):
       N       E                     dE             d eps       ncg     rms          rms(c)
DAV:   1    -0.683559261076E+02   -0.68356E+02   -0.11609E+00 16112   0.269E+01    0.631E+00
DAV:   2    -0.682870541914E+02    0.68872E-01   -0.19339E-01 16184   0.142E+01    0.285E+00
DAV:   3    -0.682857583776E+02    0.12958E-02   -0.20409E-02 15600   0.276E+00    0.172E+00
DAV:   4    -0.682853144453E+02    0.44393E-03   -0.34004E-03 14776   0.705E-01    0.903E-02
DAV:   5    -0.682852485000E+02    0.65945E-04   -0.39603E-04 16280   0.429E-01    0.361E-02
DAV:   6    -0.682852520167E+02   -0.35167E-05   -0.39909E-05 17312   0.148E-01    0.215E-02
DAV:   7    -0.682852609058E+02   -0.88890E-05   -0.47358E-06 12232   0.362E-02    0.357E-03
DAV:   8    -0.682852613849E+02   -0.47912E-06   -0.15155E-07  7416   0.102E-02
   1 F= -.68285261E+02 E0= -.68283776E+02  d E =-.296988E-02
  in kB      91.55349    91.55349    89.36315     0.00000    -0.00000    -0.00000
  external pressure =       90.82 kB  Pullay stress =        0.00 kB

PbO at 10 GPa, as DFT relaxed it:
Pbcm; a 5.464, b 5.048, c 4.651, α 90.0, β 90.0, γ 90.0
Pb 4d 0.753 0.995 0.750
O 4d 0.352 0.927 0.750
Pb has 4 O at 2.21–2.43 Å.

VASP's OSZICAR for PbO at 10 GPa, and the stress from its OUTCAR, to which the script adds a correction for the finite basis (the Pulay stress):
       N       E                     dE             d eps       ncg     rms          rms(c)
DAV:   1    -0.254799869557E+03   -0.25480E+03   -0.19385E+00  4944   0.173E+01    0.122E+00
DAV:   2    -0.254791571404E+03    0.82982E-02   -0.15576E-01  6416   0.464E+00    0.545E-01
DAV:   3    -0.254791160075E+03    0.41133E-03   -0.12415E-02  5232   0.830E-01    0.293E-01
DAV:   4    -0.254791786249E+03   -0.62617E-03   -0.34578E-03  5616   0.521E-01    0.950E-02
DAV:   5    -0.254791863875E+03   -0.77627E-04   -0.80550E-04  6144   0.278E-01    0.487E-02
DAV:   6    -0.254791825578E+03    0.38297E-04   -0.10583E-04  5312   0.119E-01    0.143E-02
DAV:   7    -0.254791827313E+03   -0.17344E-05   -0.16901E-05  5440   0.248E-02
   1 F= -.25479183E+03 E0= -.25479183E+03  d E =-.188519E-30
  in kB      98.08539    97.71947    97.97477     0.00000     0.00000     0.00000
  external pressure =       97.93 kB  Pullay stress =        0.00 kB

K2Pb3O7 at 10 GPa, as DFT relaxed it:
Pnma; a 16.785, b 3.238, c 12.366, α 90.0, β 90.0, γ 90.0
K 4c 0.308 0.250 0.444
K 4c 0.430 0.250 0.896
Pb 4c 0.019 0.250 0.115
Pb 4c 0.288 0.250 0.716
Pb 4c 0.379 0.250 0.156
O 4c 0.090 0.250 0.554
O 4c 0.165 0.250 0.766
O 4c 0.181 0.250 0.319
O 4c 0.252 0.250 0.104
O 4c 0.397 0.250 0.628
O 4c 0.493 0.250 0.225
O 4c 0.558 0.250 0.555
K has 7 or 8 O at 2.56–2.77 Å; Pb has 6 O at 2.02–2.24 Å.

VASP's OSZICAR for K2Pb3O7 at 10 GPa, and the stress from its OUTCAR, to which the script adds a correction for the finite basis (the Pulay stress):
       N       E                     dE             d eps       ncg     rms          rms(c)
DAV:   1    -0.953474063610E+03   -0.95347E+03   -0.78782E+00 12040   0.189E+01    0.270E+00
DAV:   2    -0.953474595263E+03   -0.53165E-03   -0.94724E-01 15064   0.623E+00    0.163E+00
DAV:   3    -0.953474888470E+03   -0.29321E-03   -0.10282E-01 14672   0.180E+00    0.868E-01
DAV:   4    -0.953477601184E+03   -0.27127E-02   -0.27086E-02 14896   0.895E-01    0.343E-01
DAV:   5    -0.953477534364E+03    0.66820E-04   -0.26543E-03 12448   0.417E-01    0.191E-01
DAV:   6    -0.953477499121E+03    0.35244E-04   -0.87679E-04 14160   0.224E-01    0.124E-01
DAV:   7    -0.953477477179E+03    0.21942E-04   -0.24302E-04 13416   0.113E-01    0.242E-02
DAV:   8    -0.953477485371E+03   -0.81926E-05   -0.40026E-05  7760   0.764E-02
   1 F= -.95347749E+03 E0= -.95347749E+03  d E =-.439159-112
  in kB      98.19742    97.61122    98.01734     0.00000     0.00000     0.00000
  external pressure =       97.94 kB  Pullay stress =        0.00 kB

K2PbO3 at 10 GPa, as DFT relaxed it:
P63/mcm; a 5.809, b 5.809, c 11.758, α 90.0, β 90.0, γ 120.0
K 6g 0.698 0.698 0.750
K 2b 0.000 0.000 0.500
Pb 4d 0.333 0.667 0.000
O 12k 0.619 0.619 0.395
K has 6 O at 2.51–2.65 Å; Pb has 6 O at 2.19 Å.

VASP's OSZICAR for K2PbO3 at 10 GPa, and the stress from its OUTCAR, to which the script adds a correction for the finite basis (the Pulay stress):
       N       E                     dE             d eps       ncg     rms          rms(c)
DAV:   1    -0.390618661786E+03   -0.39062E+03   -0.48653E+00  3648   0.166E+01    0.363E+00
DAV:   2    -0.390625448885E+03   -0.67871E-02   -0.37127E-01  4856   0.491E+00    0.255E+00
DAV:   3    -0.390629711128E+03   -0.42622E-02   -0.35074E-02  4136   0.134E+00    0.541E-01
DAV:   4    -0.390630400306E+03   -0.68918E-03   -0.29837E-03  4952   0.365E-01    0.978E-02
DAV:   5    -0.390630425949E+03   -0.25643E-04   -0.49175E-04  4592   0.178E-01    0.656E-02
DAV:   6    -0.390630407848E+03    0.18101E-04   -0.76825E-05  3416   0.709E-02    0.173E-02
DAV:   7    -0.390630410836E+03   -0.29883E-05   -0.12971E-05  2336   0.328E-02
   1 F= -.39063041E+03 E0= -.39063041E+03  d E =-.523809E-16
  in kB      99.07754    99.07754    98.35400     0.00000     0.00000     0.00000
  external pressure =       98.84 kB  Pullay stress =        0.00 kB
